# Thermal expansion and heat capacity: CsRbAgBrF2, polymorph S191

The nominal charges in CsRbAgBrF2 are Cs +1, Rb +1, Ag +1, Br -1 and F -1.

Thermal expansion and heat capacity of polymorph S191, from harmonic phonons in the learned potential
| At 300 K | Value | Error bar | The bar covers |
| --- | --- | --- | --- |
| Volume expansion, first order (10⁻⁶/K) | 87.4 | ±35.5 | supercell, mesh and strain; the two theories |
| Volume expansion, quasi-harmonic over volume (10⁻⁶/K) | 122.9 | ±35.5 | the two theories; the fit's range |
| Grüneisen parameter, αBV/Cv | 1.32 | ±0.54 | supercell, mesh and strain; the two theories |
| Cp (J/(K mol of atoms)) | 25.03 | ±0.74 | supercell, mesh and strain; the expansion's bar |
| Vibrational entropy (J/(K mol of atoms)) | 45.39 | ±0.02 | supercell, mesh and strain |
| Static bulk modulus (GPa) | 24.3 | ±0.1 | supercell, mesh and strain |
| Bulk modulus, quasi-harmonic over volume (GPa) | 19.2 | ±0.2 | the fit's range |
| Cp (J/(g K)) | 0.338 | ±0.010 | supercell, mesh and strain; the expansion's bar |
| Debye temperature of the hot limit, from the mean square frequency (K) | 248 | not calculated | nothing |

Linear expansion of S191 at 300 K, to first order (10⁻⁶/K)
| Run | Along a | Along b | Along c | Least principal value | Middle | Greatest |
| --- | --- | --- | --- | --- | --- | --- |
| Main | 25.4 | 32.0 | 30.3 | 24.3 | 31.2 | 32.0 |
| Repeated with other settings | 18.5 | 31.8 | 38.1 | 13.5 | 31.8 | 44.6 |

Against temperature
| T (K) | Volume expansion, first order (10⁻⁶/K) | Volume expansion, quasi-harmonic over volume (10⁻⁶/K) | Cp, first order (J/(g K)) | Bulk modulus, quasi-harmonic over volume (GPa) |
| --- | --- | --- | --- | --- |
| 100 | 69.6 | 81.8 | 0.265 | 22.5 |
| 200 | 84.0 | 106.5 | 0.321 | 20.9 |
| 300 | 87.4 | 122.9 | 0.338 | 19.2 |
| 400 | 88.7 | 140.9 | 0.347 | 17.3 |
| 600 | 89.7 | 197.8 | 0.360 | 13.2 |

Sources of the error bar on the first-order volume expansion of S191, added in quadrature
| Source | Arithmetic | Change (10⁻⁶/K) |
| --- | --- | --- |
| supercell, mesh and strain | 89.94 − 87.45 | 2.49 |
| the two theories | 122.89 − 87.45 | 35.44 |

Limits and warnings
No bar covers anharmonicity beyond the quasi-harmonic level or the functional's error.
The two runs' linear values differ by over half of their range, so the anisotropy isn't resolved.
With the force constants interpolated between the supercell's own wave vectors, S191 has imaginary modes down to 0.10i THz, which are left out of any sum that meets them. At q = (−1/23, 2/23, 4/23) in the conventional cell's reciprocal axes, interpolation gives 0.10i THz, and a supercell that holds that wave vector gives 0.33 THz. So that mode is an artefact of the interpolation.
In S191 42% of the rms force at 300 K isn't harmonic, so its values at that temperature and above are rough.
No separate long-range electric term is added to the phonons, so the splitting of longitudinal from transverse optical modes is missing at Γ and rough near it.
Values above room temperature assume that the phase survives.

Wall time and hardware
The relaxation and the phonons at rest, under strain and at each volume, with their tests, in the learned potential, for S191 (12 atoms in the cell): 31 s on one H100 and 20 CPU cores, both shared with up to five other calculations.


The route over volume fits a parabola to the phonons' free energy and entropy. On the same volumes, other polynomials give:
| T (K) | Fit | Volume expansion (10⁻⁶/K) | Bulk modulus (GPa) |
| --- | --- | --- | --- |
| 600 | Parabola, as above | 197.8 | 13.2 |
| 600 | Cubic | 163.1 | 15.6 |
| 600 | Quartic | 162.5 | 15.6 |
So these quasi-harmonic values hang on the fit's order, which no bar covers. The higher orders also follow the noise more, so they
  don't replace the parabola's.